# A search for the first decomposition for F1-1: KRbTlP3O9

Its self-consistent runs, the preliminary ones and those for corrections included. Energies and band edges depend on the cutoff and k-points, and different programs and functionals share no zero
| Program | Functional | Cutoff (eV) | Cell | Å³/atom | k-points | Energy (eV) | Pressure (GPa) | Largest force (eV/Å) |
| --- | --- | --- | --- | --- | --- | --- | --- | --- |
| VASP | r2scan+rvv10 (spin) | 500 | K4P4O12 | 15.108 | 8 | −186.92475 |  | 0.0706 |
| VASP | r2scan+rvv10 | 600 | K4P4O12 | 14.535 | 6 | −187.02253 | 0.037 | 0.0201 |
| VASP | r2scan+rvv10 | 600 | K4P4O12 | 14.535 | 28 | −187.02270 | −0.005 | 0.0200 |
| VASP | r2scan+rvv10 (spin) | 500 | Rb4P4O12 | 16.598 | 8 | −217.75120 |  | 0.0317 |
| VASP | r2scan+rvv10 | 600 | Rb4P4O12 | 16.068 | 6 | −217.81595 | 0.047 | 0.0150 |
| VASP | r2scan+rvv10 | 600 | Rb4P4O12 | 16.068 | 25 | −217.81622 | 0.028 | 0.0167 |
| VASP | r2scan+rvv10 (spin) | 500 | Tl8P8O24 | 16.238 | 4 | −710.46755 |  | 0.1203 |
| VASP | r2scan+rvv10 | 600 | Tl8P8O24 | 15.539 | 3 | −710.66073 | 0.056 | 0.0112 |
| VASP | r2scan+rvv10 | 600 | Tl8P8O24 | 15.539 | 9 | −710.66923 | −0.011 | 0.0132 |
| VASP | r2scan+rvv10 (spin) | 500 | Tl4P20 | 24.185 | 5 | −388.76400 |  | 0.2222 |
| VASP | r2scan+rvv10 | 600 | Tl4P20 | 22.895 | 5 | −388.93892 | −0.055 | 0.0147 |
| VASP | r2scan+rvv10 | 600 | Tl4P20 | 22.895 | 16 | −389.02828 | −0.099 | 0.0573 |
| VASP | r2scan+rvv10 (spin) | 500 | Tl6P2O8 | 20.440 | 9 | −406.52868 |  | 0.1085 |
| VASP | r2scan+rvv10 | 600 | Tl6P2O8 | 18.693 | 4 | −406.66417 | 0.028 | 0.0022 |
| VASP | r2scan+rvv10 | 600 | Tl6P2O8 | 18.693 | 16 | −406.68014 | −0.016 | 0.0066 |
| VASP | r2scan+rvv10 (spin) | 500 | Tl4P8 | 26.405 | 8 | −281.87478 |  | 0.1559 |
| VASP | r2scan+rvv10 | 600 | Tl4P8 | 25.124 | 8 | −282.00703 | −0.015 | 0.0088 |
| VASP | r2scan+rvv10 | 600 | Tl4P8 | 25.035 | 10 | −282.06775 | 0.007 | 0.0040 |
| VASP | r2scan+rvv10 | 600 | Tl4P8 | 25.035 | 26 | −282.04509 | 0.029 | 0.0323 |
